# A comparison of methods: CsNa5O3

The nominal charges in CsNa5O3 are Cs +1, Na +1 and O -2.

VASP's OUTCAR for polymorph S1, relaxed in r2SCAN+D3(BJ)
  FREE ENERGIE OF THE ION-ELECTRON SYSTEM (eV)
  ---------------------------------------------------
  free  energy   TOTEN  =      -151.03865748 eV
  energy  without entropy=     -151.03865748  energy(sigma->0) =     -151.03865748
 Edisp (eV)   -2.04746
  in kB      -0.95431    -0.95431    -0.64835     0.00000     0.00000     0.00000
  external pressure =       -0.85 kB  Pullay stress =        0.00 kB
 VOLUME and BASIS-vectors are now :
 -----------------------------------------------------------------------------
  energy-cutoff  :      600.00
  volume of cell :      283.20
      direct lattice vectors                 reciprocal lattice vectors
     3.862935944  0.000000000  0.000000000     0.258870459  0.000000000  0.000000000
     0.000000000  3.862935944  0.000000000     0.000000000  0.258870459  0.000000000
     0.000000000  0.000000000 18.978056518     0.000000000  0.000000000  0.052692434
  length of vectors
     3.862935944  3.862935944 18.978056518     0.258870459  0.258870459  0.052692434

VASP's OUTCAR for polymorph S1, relaxed in r2SCAN+D4
  FREE ENERGIE OF THE ION-ELECTRON SYSTEM (eV)
  ---------------------------------------------------
  free  energy   TOTEN  =      -149.51014787 eV
  energy  without entropy=     -149.51014787  energy(sigma->0) =     -149.51014787
  Edisp (eV):   -0.48852
  in kB       0.70164     0.70164     0.16026     0.00000     0.00000     0.00000
  external pressure =        0.52 kB  Pullay stress =        0.00 kB
 VOLUME and BASIS-vectors are now :
 -----------------------------------------------------------------------------
  energy-cutoff  :      600.00
  volume of cell :      290.21
      direct lattice vectors                 reciprocal lattice vectors
     3.876433890  0.000000000  0.000000000     0.257969058  0.000000000  0.000000000
     0.000000000  3.876433890  0.000000000     0.000000000  0.257969058  0.000000000
     0.000000000  0.000000000 19.312932217     0.000000000  0.000000000  0.051778776
  length of vectors
     3.876433890  3.876433890 19.312932217     0.257969058  0.257969058  0.051778776

VASP's OUTCAR for polymorph S1, relaxed in r2SCAN+rVV10
  FREE ENERGIE OF THE ION-ELECTRON SYSTEM (eV)
  ---------------------------------------------------
  free  energy   TOTEN  =      -144.55781230 eV
  energy  without entropy=     -144.55781230  energy(sigma->0) =     -144.55781230
  in kB       0.13342     0.13342     1.07342     0.00000     0.00000     0.00000
  external pressure =        0.45 kB  Pullay stress =        0.00 kB
 VOLUME and BASIS-vectors are now :
 -----------------------------------------------------------------------------
  energy-cutoff  :      600.00
  volume of cell :      285.32
      direct lattice vectors                 reciprocal lattice vectors
     3.876809673  0.000000000  0.000000000     0.257944053  0.000000000  0.000000000
     0.000000000  3.876809673  0.000000000     0.000000000  0.257944053  0.000000000
     0.000000000  0.000000000 18.983931832     0.000000000  0.000000000  0.052676127
  length of vectors
     3.876809673  3.876809673 18.983931832     0.257944053  0.257944053  0.052676127

VASP's OUTCAR for polymorph S3, relaxed in r2SCAN+D3(BJ)
  FREE ENERGIE OF THE ION-ELECTRON SYSTEM (eV)
  ---------------------------------------------------
  free  energy   TOTEN  =      -150.92608551 eV
  energy  without entropy=     -150.92608551  energy(sigma->0) =     -150.92608551
 Edisp (eV)   -1.98229
  in kB      -0.40633    -0.39452    -0.42271    -0.00161    -0.01928    -0.03261
  external pressure =       -0.41 kB  Pullay stress =        0.00 kB
 VOLUME and BASIS-vectors are now :
 -----------------------------------------------------------------------------
  energy-cutoff  :      600.00
  volume of cell :      295.23
      direct lattice vectors                 reciprocal lattice vectors
     3.883942710 -0.000481346  0.000811827     0.257454871 -0.148524386 -0.014116071
     1.941260561  3.364933132  0.000875460     0.000039650  0.297163364 -0.013500952
     1.830412938  1.026013231 22.588490696    -0.000009254 -0.000006179  0.044271363
  length of vectors
     3.883942825  3.884748166 22.685745008     0.297559687  0.297469901  0.044271365

VASP's OUTCAR for polymorph S3, relaxed in r2SCAN+D4
  FREE ENERGIE OF THE ION-ELECTRON SYSTEM (eV)
  ---------------------------------------------------
  free  energy   TOTEN  =      -149.44243889 eV
  energy  without entropy=     -149.44243889  energy(sigma->0) =     -149.44243889
  Edisp (eV):   -0.47402
  in kB      -0.72246    -0.76200    -0.58091    -0.01366    -0.01016    -0.02941
  external pressure =       -0.69 kB  Pullay stress =        0.00 kB
 VOLUME and BASIS-vectors are now :
 -----------------------------------------------------------------------------
  energy-cutoff  :      600.00
  volume of cell :      301.99
      direct lattice vectors                 reciprocal lattice vectors
     3.908653363  0.000223490  0.003646761     0.255864193 -0.147654686 -0.014105445
     1.954224537  3.386053026  0.003508391    -0.000004320  0.295345552 -0.013470069
     1.858704067  1.040821633 22.820522599    -0.000040887 -0.000021810  0.043824531
  length of vectors
     3.908655071  3.909521830 22.919736957     0.295748804  0.295652563  0.043824555

VASP's OUTCAR for polymorph S3, relaxed in r2SCAN+rVV10
  FREE ENERGIE OF THE ION-ELECTRON SYSTEM (eV)
  ---------------------------------------------------
  free  energy   TOTEN  =      -144.44835725 eV
  energy  without entropy=     -144.44835725  energy(sigma->0) =     -144.44835725
  in kB       0.75784     0.86732     0.82119    -0.06548     0.03879     0.08431
  external pressure =        0.82 kB  Pullay stress =        0.00 kB
 VOLUME and BASIS-vectors are now :
 -----------------------------------------------------------------------------
  energy-cutoff  :      600.00
  volume of cell :      297.80
      direct lattice vectors                 reciprocal lattice vectors
     3.895395624  0.000349407  0.001590415     0.256732354 -0.148130870 -0.014040104
     1.947099798  3.374305346  0.003185658    -0.000021192  0.296381992 -0.013208234
     1.821862659  1.009915755 22.658762275    -0.000018017 -0.000031272  0.044135880
  length of vectors
     3.895395964  3.895785458 22.754309948     0.296734529  0.296676159  0.044135894

VASP's OUTCAR for polymorph S5, relaxed in r2SCAN+D3(BJ)
  FREE ENERGIE OF THE ION-ELECTRON SYSTEM (eV)
  ---------------------------------------------------
  free  energy   TOTEN  =      -150.92844859 eV
  energy  without entropy=     -150.92844859  energy(sigma->0) =     -150.92844859
 Edisp (eV)   -1.98848
  in kB       0.33936     0.24186     0.66743     0.00000     0.00000     0.00556
  external pressure =        0.42 kB  Pullay stress =        0.00 kB
 VOLUME and BASIS-vectors are now :
 -----------------------------------------------------------------------------
  energy-cutoff  :      600.00
  volume of cell :      293.95
      direct lattice vectors                 reciprocal lattice vectors
     3.363664011 -1.942316831  0.001174878     0.148647190 -0.257424531  0.000679327
     3.363664011  1.942316831  0.001174878     0.148647190  0.257424531  0.000679327
    -0.102808135  0.000000000 22.495997540    -0.000015527  0.000000000  0.044452281
  length of vectors
     3.884177085  3.884177085 22.496232458     0.297260555  0.297260555  0.044452284

VASP's OUTCAR for polymorph S5, relaxed in r2SCAN+D4
  FREE ENERGIE OF THE ION-ELECTRON SYSTEM (eV)
  ---------------------------------------------------
  free  energy   TOTEN  =      -149.44337740 eV
  energy  without entropy=     -149.44337740  energy(sigma->0) =     -149.44337740
  Edisp (eV):   -0.47487
  in kB      -0.65936    -0.69730    -0.50139     0.00000     0.00000    -0.01762
  external pressure =       -0.62 kB  Pullay stress =        0.00 kB
 VOLUME and BASIS-vectors are now :
 -----------------------------------------------------------------------------
  energy-cutoff  :      600.00
  volume of cell :      301.09
      direct lattice vectors                 reciprocal lattice vectors
     3.386651006 -1.955098916  0.000070759     0.147638463 -0.255741536  0.000720444
     3.386651006  1.955098916  0.000070759     0.147638463  0.255741536  0.000720444
    -0.110948940 -0.000000000 22.736442374    -0.000000919  0.000000000  0.043982250
  length of vectors
     3.910475267  3.910475267 22.736713076     0.295298778  0.295298778  0.043982250

VASP's OUTCAR for polymorph S5, relaxed in r2SCAN+rVV10
  FREE ENERGIE OF THE ION-ELECTRON SYSTEM (eV)
  ---------------------------------------------------
  free  energy   TOTEN  =      -144.45200869 eV
  energy  without entropy=     -144.45200869  energy(sigma->0) =     -144.45200869
  in kB      -0.30851    -0.42175    -0.00394     0.00000     0.00000     0.05074
  external pressure =       -0.24 kB  Pullay stress =        0.00 kB
 VOLUME and BASIS-vectors are now :
 -----------------------------------------------------------------------------
  energy-cutoff  :      600.00
  volume of cell :      296.44
      direct lattice vectors                 reciprocal lattice vectors
     3.371659741 -1.947736873  0.099480418     0.148144428 -0.256708186  0.005100455
     3.371659741  1.947736873  0.099480418     0.148144428  0.256708186  0.005100455
    -0.776266614 -0.000000000 22.546924016    -0.001307271 -0.000000000  0.044306940
  length of vectors
     3.895082116  3.895082116 22.560283075     0.296431913  0.296431913  0.044326221

VASP's OUTCAR for polymorph S18, relaxed in r2SCAN+D3(BJ)
  FREE ENERGIE OF THE ION-ELECTRON SYSTEM (eV)
  ---------------------------------------------------
  free  energy   TOTEN  =      -150.94356629 eV
  energy  without entropy=     -150.94356629  energy(sigma->0) =     -150.94356629
 Edisp (eV)   -2.00253
  in kB      -0.55735    -0.29272    -0.16638     0.00000     0.00000    -0.14075
  external pressure =       -0.34 kB  Pullay stress =        0.00 kB
 VOLUME and BASIS-vectors are now :
 -----------------------------------------------------------------------------
  energy-cutoff  :      600.00
  volume of cell :      293.21
      direct lattice vectors                 reciprocal lattice vectors
     3.844736579  0.000000000  0.001700430     0.260084763 -0.000000000  0.025051533
     0.000000000  3.853011453  0.000000000    -0.000000000  0.259537251  0.000000000
    -1.906370207 -0.000000000 19.791916076    -0.000022345  0.000000000  0.050523527
  length of vectors
     3.844736955  3.853011453 19.883515517     0.261288467  0.259537251  0.050523532

VASP's OUTCAR for polymorph S18, relaxed in r2SCAN+D4
  FREE ENERGIE OF THE ION-ELECTRON SYSTEM (eV)
  ---------------------------------------------------
  free  energy   TOTEN  =      -149.44597797 eV
  energy  without entropy=     -149.44597797  energy(sigma->0) =     -149.44597797
  Edisp (eV):   -0.47620
  in kB      -0.36249    -0.35017    -0.45411     0.00000     0.00000     0.15135
  external pressure =       -0.39 kB  Pullay stress =        0.00 kB
 VOLUME and BASIS-vectors are now :
 -----------------------------------------------------------------------------
  energy-cutoff  :      600.00
  volume of cell :      300.23
      direct lattice vectors                 reciprocal lattice vectors
     3.867505710  0.000000000  0.001754992     0.258553353 -0.000000000  0.024746397
     0.000000000  3.874733521  0.000000000    -0.000000000  0.258082264  0.000000000
    -1.917431037 -0.000000000 20.033551924    -0.000022650  0.000000000  0.049914093
  length of vectors
     3.867506108  3.874733521 20.125102347     0.259734905  0.258082264  0.049914098

VASP's OUTCAR for polymorph S18, relaxed in r2SCAN+rVV10
  FREE ENERGIE OF THE ION-ELECTRON SYSTEM (eV)
  ---------------------------------------------------
  free  energy   TOTEN  =      -144.45775649 eV
  energy  without entropy=     -144.45775649  energy(sigma->0) =     -144.45775649
  in kB      -0.35696    -0.40582    -0.20829     0.00000     0.00000     0.03102
  external pressure =       -0.32 kB  Pullay stress =        0.00 kB
 VOLUME and BASIS-vectors are now :
 -----------------------------------------------------------------------------
  energy-cutoff  :      600.00
  volume of cell :      296.05
      direct lattice vectors                 reciprocal lattice vectors
     3.857396090  0.000000000 -0.000884672     0.259247980 -0.000000000  0.025029881
     0.000000000  3.865674893  0.000000000     0.000000000  0.258687041  0.000000000
    -1.916872560 -0.000000000 19.854083534     0.000011552 -0.000000000  0.050368587
  length of vectors
     3.857396191  3.865674893 19.946404021     0.260453470  0.258687041  0.050368589

VASP's OUTCAR for polymorph S30, relaxed in r2SCAN+D3(BJ)
  FREE ENERGIE OF THE ION-ELECTRON SYSTEM (eV)
  ---------------------------------------------------
  free  energy   TOTEN  =      -452.34635052 eV
  energy  without entropy=     -452.34635052  energy(sigma->0) =     -452.34635052
 Edisp (eV)   -5.87842
  in kB      -1.23980    -0.78258    -0.50930     0.05297    -0.06588    -0.01605
  external pressure =       -0.84 kB  Pullay stress =        0.00 kB
 VOLUME and BASIS-vectors are now :
 -----------------------------------------------------------------------------
  energy-cutoff  :      600.00
  volume of cell :      891.74
      direct lattice vectors                 reciprocal lattice vectors
     3.883200698 -0.001078660  0.000449260     0.257519561 -0.000012331 -0.000341101
     0.000320591  6.721852479 -0.000972687     0.000041925  0.148767760 -0.005189403
     0.045308289  1.191684085 34.163093829    -0.000003385  0.000004236  0.029271210
  length of vectors
     3.883200874  6.721852557 34.183901822     0.257519787  0.148858249  0.029271211

VASP's OUTCAR for polymorph S30, relaxed in r2SCAN+D4
  FREE ENERGIE OF THE ION-ELECTRON SYSTEM (eV)
  ---------------------------------------------------
  free  energy   TOTEN  =      -447.96462642 eV
  energy  without entropy=     -447.96462642  energy(sigma->0) =     -447.96462642
  Edisp (eV):   -1.41241
  in kB      -1.17254    -0.64830    -0.47989    -0.00876    -0.05591     0.02661
  external pressure =       -0.77 kB  Pullay stress =        0.00 kB
 VOLUME and BASIS-vectors are now :
 -----------------------------------------------------------------------------
  energy-cutoff  :      600.00
  volume of cell :      913.65
      direct lattice vectors                 reciprocal lattice vectors
     3.906064564 -0.001033061  0.000435162     0.256012187 -0.000015605 -0.000335614
     0.000412372  6.758477235  0.000312983     0.000039706  0.147962560 -0.005150637
     0.045443641  1.204746453 34.609148721    -0.000003219 -0.000001338  0.028894145
  length of vectors
     3.906064725  6.758477255 34.630140837     0.256012407  0.148052186  0.028894145

VASP's OUTCAR for polymorph S30, relaxed in r2SCAN+rVV10
  FREE ENERGIE OF THE ION-ELECTRON SYSTEM (eV)
  ---------------------------------------------------
  free  energy   TOTEN  =      -432.95474955 eV
  energy  without entropy=     -432.95474955  energy(sigma->0) =     -432.95474955
  in kB      -0.24941     0.16626     0.35863    -0.00490    -0.08356    -0.10909
  external pressure =        0.09 kB  Pullay stress =        0.00 kB
 VOLUME and BASIS-vectors are now :
 -----------------------------------------------------------------------------
  energy-cutoff  :      600.00
  volume of cell :      899.23
      direct lattice vectors                 reciprocal lattice vectors
     3.893501114  0.000693537 -0.000009663     0.256838254 -0.000037812  0.000309558
     0.000992179  6.737236018 -0.000262005    -0.000026426  0.148429027  0.005187345
    -0.041493593 -1.198058501 34.280650358     0.000000072  0.000001134  0.029171015
  length of vectors
     3.893501176  6.737236096 34.301604260     0.256838444  0.148519646  0.029171015

VASP's OUTCAR for polymorph S31, relaxed in r2SCAN+D3(BJ)
  FREE ENERGIE OF THE ION-ELECTRON SYSTEM (eV)
  ---------------------------------------------------
  free  energy   TOTEN  =      -452.33467292 eV
  energy  without entropy=     -452.33467292  energy(sigma->0) =     -452.33467292
 Edisp (eV)   -5.87818
  in kB      -0.80890    -0.31128    -0.13426    -0.01492     0.00375     0.02739
  external pressure =       -0.42 kB  Pullay stress =        0.00 kB
 VOLUME and BASIS-vectors are now :
 -----------------------------------------------------------------------------
  energy-cutoff  :      600.00
  volume of cell :      892.11
      direct lattice vectors                 reciprocal lattice vectors
     3.881870430 -0.000251411  0.000115440     0.257608169 -0.000128386 -0.013570776
     0.003357317  6.714920236  0.000204163     0.000009651  0.148922097 -0.000185876
     1.802971575  0.042600420 34.224625913    -0.000000869 -0.000000888  0.029218774
  length of vectors
     3.881870440  6.714921078 34.272110238     0.257965407  0.148922214  0.029218774

VASP's OUTCAR for polymorph S31, relaxed in r2SCAN+D4
  FREE ENERGIE OF THE ION-ELECTRON SYSTEM (eV)
  ---------------------------------------------------
  free  energy   TOTEN  =      -447.95860746 eV
  energy  without entropy=     -447.95860746  energy(sigma->0) =     -447.95860746
  Edisp (eV):   -1.40917
  in kB      -1.53049    -1.11408    -0.94236    -0.01135     0.04448    -0.00202
  external pressure =       -1.20 kB  Pullay stress =        0.00 kB
 VOLUME and BASIS-vectors are now :
 -----------------------------------------------------------------------------
  energy-cutoff  :      600.00
  volume of cell :      916.37
      direct lattice vectors                 reciprocal lattice vectors
     3.907018300 -0.000464060 -0.000569121     0.255947703 -0.000112666 -0.013334375
     0.003014018  6.756300524  0.000767102     0.000017552  0.148010008 -0.000195492
     1.808594557  0.045637072 34.714822965     0.000004196 -0.000003272  0.028805924
  length of vectors
     3.907018369  6.756301240 34.761933642     0.256294840  0.148010139  0.028805925

VASP's OUTCAR for polymorph S31, relaxed in r2SCAN+rVV10
  FREE ENERGIE OF THE ION-ELECTRON SYSTEM (eV)
  ---------------------------------------------------
  free  energy   TOTEN  =      -432.94139481 eV
  energy  without entropy=     -432.94139481  energy(sigma->0) =     -432.94139481
  in kB      -0.66717    -0.32591    -0.29267    -0.02470     0.07152     0.06211
  external pressure =       -0.43 kB  Pullay stress =        0.00 kB
 VOLUME and BASIS-vectors are now :
 -----------------------------------------------------------------------------
  energy-cutoff  :      600.00
  volume of cell :      901.29
      direct lattice vectors                 reciprocal lattice vectors
     3.892293764  0.000920318  0.000306762     0.256918998 -0.000087008 -0.013477706
     0.002210590  6.733354681 -0.001329102    -0.000035099  0.148514351 -0.000209790
     1.804069101  0.049005036 34.389780350    -0.000002293  0.000005741  0.029078518
  length of vectors
     3.892293885  6.733355175 34.437102946     0.257272283  0.148514503  0.029078519

VASP's OUTCAR for Cs2O, relaxed in r2SCAN+D3(BJ)
  FREE ENERGIE OF THE ION-ELECTRON SYSTEM (eV)
  ---------------------------------------------------
  free  energy   TOTEN  =       -63.02222937 eV
  energy  without entropy=      -63.02222937  energy(sigma->0) =      -63.02222937
 Edisp (eV)   -0.25434
  in kB      -0.72932    -0.72932    -0.24275     0.00000    -0.00000     0.00000
  external pressure =       -0.57 kB  Pullay stress =        0.00 kB
 VOLUME and BASIS-vectors are now :
 -----------------------------------------------------------------------------
  energy-cutoff  :      600.00
  volume of cell :       97.98
      direct lattice vectors                 reciprocal lattice vectors
     2.084387349  3.610264790  0.000000000    -0.000000000  0.276987993  0.102401123
    -4.168774697 -0.000000000 -0.000000000    -0.239878639  0.138493997  0.051200562
     0.000000000 -2.406843194  6.510345259     0.000000000 -0.000000000  0.153601685
  length of vectors
     4.168774697  4.168774697  6.941000616     0.295310580  0.281680397  0.153601685

VASP's OUTCAR for Cs2O, relaxed in r2SCAN+D4
  FREE ENERGIE OF THE ION-ELECTRON SYSTEM (eV)
  ---------------------------------------------------
  free  energy   TOTEN  =       -62.88718356 eV
  energy  without entropy=      -62.88718356  energy(sigma->0) =      -62.88718356
  Edisp (eV):   -0.11437
  in kB      -1.50625    -1.50625    -1.37317     0.00000     0.00000    -0.00000
  external pressure =       -1.46 kB  Pullay stress =        0.00 kB
 VOLUME and BASIS-vectors are now :
 -----------------------------------------------------------------------------
  energy-cutoff  :      600.00
  volume of cell :      100.40
      direct lattice vectors                 reciprocal lattice vectors
     2.089911038  3.619832101  0.000000000     0.239244633  0.138127953  0.050232837
    -2.089911038  3.619832101  0.000000000    -0.239244633  0.138127953  0.050232837
     0.000000000 -2.413221401  6.635765691     0.000000000  0.000000000  0.150698510
  length of vectors
     4.179822076  4.179822076  7.060950632     0.280785797  0.280785797  0.150698510

VASP's OUTCAR for Cs2O, relaxed in r2SCAN+rVV10
  FREE ENERGIE OF THE ION-ELECTRON SYSTEM (eV)
  ---------------------------------------------------
  free  energy   TOTEN  =       -61.84290481 eV
  energy  without entropy=      -61.84290481  energy(sigma->0) =      -61.84290481
  in kB      -0.81521    -0.81521    -0.13849     0.00000     0.00000    -0.00000
  external pressure =       -0.59 kB  Pullay stress =        0.00 kB
 VOLUME and BASIS-vectors are now :
 -----------------------------------------------------------------------------
  energy-cutoff  :      600.00
  volume of cell :       96.05
      direct lattice vectors                 reciprocal lattice vectors
    -4.146937712  0.000000000 -0.000000000    -0.241141794 -0.139223280  0.103370703
     2.073468856 -3.591353406  0.000000000    -0.000000000 -0.278446560  0.051685352
     2.073468856  1.197117802  6.449280566    -0.000000000  0.000000000  0.155056055
  length of vectors
     4.146937712  4.146937712  6.879359269     0.297015132  0.283202864  0.155056055

VASP's OUTCAR for Na2O, relaxed in r2SCAN+D3(BJ)
  FREE ENERGIE OF THE ION-ELECTRON SYSTEM (eV)
  ---------------------------------------------------
  free  energy   TOTEN  =       -17.61645802 eV
  energy  without entropy=      -17.61645802  energy(sigma->0) =      -17.61645802
 Edisp (eV)   -0.35362
  in kB      -0.00625    -0.00625    -0.00625    -0.00000     0.00000     0.00000
  external pressure =       -0.01 kB  Pullay stress =        0.00 kB
 VOLUME and BASIS-vectors are now :
 -----------------------------------------------------------------------------
  energy-cutoff  :      600.00
  volume of cell :       40.20
      direct lattice vectors                 reciprocal lattice vectors
     0.000000000  2.719043284  2.719043284    -0.183888209  0.183888209  0.183888209
     2.719043284 -0.000000000  2.719043284     0.183888209 -0.183888209  0.183888209
     2.719043284  2.719043284 -0.000000000     0.183888209  0.183888209 -0.183888209
  length of vectors
     3.845307889  3.845307889  3.845307889     0.318503721  0.318503721  0.318503721

VASP's OUTCAR for Na2O, relaxed in r2SCAN+D4
  FREE ENERGIE OF THE ION-ELECTRON SYSTEM (eV)
  ---------------------------------------------------
  free  energy   TOTEN  =       -17.33736631 eV
  energy  without entropy=      -17.33736631  energy(sigma->0) =      -17.33736631
  Edisp (eV):   -0.07040
  in kB       0.16816     0.16816     0.16816     0.00000     0.00000    -0.00000
  external pressure =        0.17 kB  Pullay stress =        0.00 kB
 VOLUME and BASIS-vectors are now :
 -----------------------------------------------------------------------------
  energy-cutoff  :      600.00
  volume of cell :       40.99
      direct lattice vectors                 reciprocal lattice vectors
    -0.000000000  2.736637438  2.736637438    -0.182705971  0.182705971  0.182705971
     2.736637438 -0.000000000  2.736637438     0.182705971 -0.182705971  0.182705971
     2.736637438  2.736637438 -0.000000000     0.182705971  0.182705971 -0.182705971
  length of vectors
     3.870189780  3.870189780  3.870189780     0.316456024  0.316456024  0.316456024

VASP's OUTCAR for Na2O, relaxed in r2SCAN+rVV10
  FREE ENERGIE OF THE ION-ELECTRON SYSTEM (eV)
  ---------------------------------------------------
  free  energy   TOTEN  =       -16.54555605 eV
  energy  without entropy=      -16.54555605  energy(sigma->0) =      -16.54555605
  in kB       1.24468     1.24468     1.24468     0.00000     0.00000     0.00000
  external pressure =        1.24 kB  Pullay stress =        0.00 kB
 VOLUME and BASIS-vectors are now :
 -----------------------------------------------------------------------------
  energy-cutoff  :      600.00
  volume of cell :       40.68
      direct lattice vectors                 reciprocal lattice vectors
    -0.000000000  2.729699867  2.729699867    -0.183170321  0.183170321  0.183170321
     2.729699867  0.000000000  2.729699867     0.183170321 -0.183170321  0.183170321
     2.729699867  2.729699867  0.000000000     0.183170321  0.183170321 -0.183170321
  length of vectors
     3.860378573  3.860378573  3.860378573     0.317260302  0.317260302  0.317260302
